# Searches of neighbouring compositions: Ca3Sc2P4O16

DFT here is VASP in r²SCAN+rVV10. “The potential” is a learned interatomic potential.

Ca3ScP3O12, as DFT relaxed it:
P1; a 6.325, b 6.613, c 11.562, α 90.4, β 92.7, γ 90.7
Ca 0.785 0.043 0.414
Ca 0.494 0.557 0.410
Ca 0.338 0.876 0.132
Ca 0.804 0.622 0.917
Ca 0.971 0.382 0.673
Ca 0.214 0.876 0.645
Sc 0.095 0.364 0.169
Sc 0.532 0.119 0.894
P 0.309 0.052 0.368
P 0.989 0.546 0.432
P 0.641 0.327 0.152
P 0.311 0.610 0.915
P 0.008 0.127 0.906
P 0.689 0.867 0.659
O 0.796 0.470 0.092
O 0.836 0.707 0.390
O 0.461 0.215 0.415
O 0.130 0.497 0.330
O 0.789 0.240 0.247
O 0.441 0.871 0.325
O 0.450 0.446 0.191
O 0.188 0.107 0.252
O 0.853 0.372 0.479
O 0.563 0.146 0.073
O 0.115 0.162 0.027
O 0.150 0.003 0.458
O 0.872 0.010 0.629
O 0.856 0.295 0.861
O 0.454 0.801 0.944
O 0.186 0.108 0.820
O 0.767 0.671 0.715
O 0.463 0.432 0.905
O 0.542 0.990 0.736
O 0.176 0.629 0.803
O 0.852 0.951 0.914
O 0.546 0.815 0.553
O 0.147 0.593 0.536
O 0.165 0.597 0.019
Ca has 6 to 8 O at 2.19–2.70 Å; Sc has 7 O at 2.01–2.39 Å; P has 4 O at 1.51–1.57 Å.

The relaxation of Ca3ScP3O12 on the coarser k-mesh, printed by the script:
step   energy/eV  volume/Å³  force/(eV/Å)  pressure/GPa  cycles
   1  -409.04495    484.232        0.2672         0.477      10
   2  -409.05754     483.04        0.0305        -0.019      11

VASP's OSZICAR for Ca3ScP3O12, on the final 4×4×2 k-mesh:
       N       E                     dE             d eps       ncg     rms          rms(c)
DAV:   1    -0.409102934093E+03   -0.40910E+03   -0.77687E+00 11520   0.183E+01    0.289E+00
DAV:   2    -0.409066790172E+03    0.36144E-01   -0.79899E-01 12784   0.631E+00    0.250E+00
DAV:   3    -0.409066160209E+03    0.62996E-03   -0.11766E-01 13552   0.174E+00    0.219E+00
DAV:   4    -0.409066050276E+03    0.10993E-03   -0.12485E-02 12784   0.751E-01    0.481E-01
DAV:   5    -0.409064818346E+03    0.12319E-02   -0.67130E-03 12904   0.436E-01    0.207E-01
DAV:   6    -0.409064917669E+03   -0.99323E-04   -0.18463E-03 12392   0.269E-01    0.492E-02
DAV:   7    -0.409064903443E+03    0.14226E-04   -0.15398E-04 10888   0.744E-02    0.291E-02
DAV:   8    -0.409064895050E+03    0.83930E-05   -0.19256E-05  6136   0.472E-02
   1 F= -.40906490E+03 E0= -.40906490E+03  d E =-.992595E-12

CaScPO5, as DFT relaxed it:
Cc; a 7.472, b 11.013, c 5.291, α 90.0, β 108.7, γ 90.0
Ca 4a 0.234 0.102 0.591
Sc 4a 0.872 0.083 0.857
P 4a 0.570 0.147 0.194
O 4a 0.704 0.071 0.423
O 4a 0.517 0.264 0.310
O 4a 0.677 0.188 0.000
O 4a 0.395 0.926 0.546
O 4a 0.031 0.029 0.213
Ca has 5 O at 2.24–2.37 Å; Sc has 6 O at 1.97–2.24 Å; P has 4 O at 1.52–1.55 Å.

The relaxation of CaScPO5 on the coarser k-mesh, printed by the script:
step   energy/eV  volume/Å³  force/(eV/Å)  pressure/GPa  cycles
   1  -178.85719    206.751        0.2617         0.273      11
   2   -178.8618    206.132        0.0271        -0.031      11
   3  -178.86227    206.168         0.018        -0.014      14

VASP's OSZICAR for CaScPO5, on the final 5×4×4 k-mesh:
       N       E                     dE             d eps       ncg     rms          rms(c)
DAV:   1    -0.179007173731E+03   -0.17901E+03   -0.37472E+00  7132   0.185E+01    0.273E+00
DAV:   2    -0.178856286975E+03    0.15089E+00   -0.62016E-01  7668   0.103E+01    0.142E+00
DAV:   3    -0.178863655238E+03   -0.73683E-02   -0.13053E-01  7612   0.237E+00    0.121E+00
DAV:   4    -0.178866353487E+03   -0.26982E-02   -0.40885E-02  7996   0.186E+00    0.537E-01
DAV:   5    -0.178862383572E+03    0.39699E-02   -0.12169E-02  7636   0.104E+00    0.133E-01
DAV:   6    -0.178862481950E+03   -0.98378E-04   -0.40862E-03  7444   0.421E-01    0.966E-02
DAV:   7    -0.178862428505E+03    0.53445E-04   -0.26747E-04  7412   0.132E-01    0.251E-02
DAV:   8    -0.178862424908E+03    0.35964E-05   -0.52057E-05  6044   0.566E-02    0.141E-02
DAV:   9    -0.178862422322E+03    0.25860E-05   -0.43156E-06  3788   0.287E-02
   1 F= -.17886242E+03 E0= -.17886242E+03  d E =-.235611E-31

Sc2O3, as DFT relaxed it:
Ia-3; a 9.809, b 9.809, c 9.809, α 90.0, β 90.0, γ 90.0
Sc 8a 0.500 0.000 0.000
Sc 24d 0.214 0.000 0.750
O 48e 0.142 0.369 0.405
Sc has 6 O at 2.08–2.16 Å.

The relaxation of Sc2O3 on the coarser k-mesh, printed by the script:
step   energy/eV  volume/Å³  force/(eV/Å)  pressure/GPa  cycles
   1  -512.42629    475.107        0.0294        -1.174      12
   2  -512.43579    471.944        0.0026         0.037      13

VASP's OSZICAR for Sc2O3, on the final 4×4×4 k-mesh:
       N       E                     dE             d eps       ncg     rms          rms(c)
DAV:   1    -0.512775061571E+03   -0.51278E+03   -0.12448E+01  5672   0.186E+01    0.336E+00
DAV:   2    -0.512450550740E+03    0.32451E+00   -0.13327E+00  5864   0.111E+01    0.131E+00
DAV:   3    -0.512449064839E+03    0.14859E-02   -0.55643E-01  6120   0.322E+00    0.116E+00
DAV:   4    -0.512446967111E+03    0.20977E-02   -0.25833E-01  5880   0.259E+00    0.612E-01
DAV:   5    -0.512439682012E+03    0.72851E-02   -0.19667E-02  5344   0.927E-01    0.326E-01
DAV:   6    -0.512437639931E+03    0.20421E-02   -0.22573E-02  5880   0.573E-01    0.858E-02
DAV:   7    -0.512437649331E+03   -0.93996E-05   -0.19239E-03  5592   0.310E-01    0.367E-02
DAV:   8    -0.512437668441E+03   -0.19110E-04   -0.16102E-04  4608   0.735E-02    0.483E-02
DAV:   9    -0.512437630906E+03    0.37534E-04   -0.16923E-05  2752   0.465E-02    0.397E-02
DAV:  10    -0.512437599776E+03    0.31131E-04   -0.29879E-04  5088   0.729E-02    0.570E-03
DAV:  11    -0.512437602036E+03   -0.22605E-05   -0.24080E-05  2784   0.620E-02
   1 F= -.51243760E+03 E0= -.51243760E+03  d E =-.208235E-27

The lowest of them:
P1; a 7.179, b 8.812, c 10.363, α 76.9, β 75.5, γ 88.6
Ca 0.489 0.525 0.354
Ca 0.170 0.841 0.457
Ca 0.840 0.545 0.697
Ca 0.500 0.848 0.787
Ca 0.665 0.221 0.054
Ca 0.172 0.542 0.025
Sc 0.827 0.829 0.126
Sc 0.990 0.234 0.378
Sc 0.325 0.233 0.726
P 0.992 0.552 0.345
P 0.435 0.156 0.412
P 0.702 0.894 0.451
P 0.338 0.548 0.681
P 0.781 0.159 0.727
P 0.030 0.892 0.792
P 0.672 0.554 0.011
P 0.125 0.136 0.077
P 0.384 0.868 0.128
O 0.819 0.436 0.373
O 0.081 0.257 0.163
O 0.700 0.820 0.334
O 0.939 0.061 0.070
O 0.007 0.666 0.206
O 0.582 0.225 0.283
O 0.981 0.631 0.461
O 0.872 0.011 0.410
O 0.166 0.443 0.330
O 0.688 0.788 0.589
O 0.504 0.989 0.481
O 0.161 0.433 0.715
O 0.406 0.261 0.512
O 0.032 0.803 0.685
O 0.240 0.111 0.394
O 0.362 0.647 0.537
O 0.920 0.209 0.589
O 0.315 0.638 0.793
O 0.204 0.006 0.753
O 0.507 0.436 0.686
O 0.000 0.796 0.938
O 0.840 0.994 0.804
O 0.489 0.450 0.052
O 0.781 0.271 0.816
O 0.346 0.802 0.016
O 0.579 0.115 0.721
O 0.687 0.663 0.872
O 0.262 0.201 0.940
O 0.662 0.644 0.125
O 0.579 0.957 0.086
O 0.850 0.453 0.003
O 0.348 0.762 0.268
O 0.228 0.000 0.160
Ca has 6 or 7 O at 2.25–2.66 Å; Sc has 6 O at 2.04–2.16 Å; P has 4 O at 1.49–1.63 Å.

The lowest states of the two searches for CaScPO5, in the potential:
group  atoms  Å³/atom  meV/atom
Cc        16    12.92       0.0
Cc        16    12.92       0.0
P1        32    12.29       2.3
P1        32    12.98      16.2
P21/c     64    12.13      17.6
P21/c     64    12.13      17.6
P-1       32    12.13      17.7
P-1       32    12.13      17.7
P21/c     32    12.14      17.8
P21/c     32    12.14      17.8
P-1       16    12.13      17.8
P-1       16    12.13      17.8

The lowest of them:
Cc; a 7.492, b 10.999, c 5.299, α 90.0, β 108.7, γ 90.0
Ca 4a 0.233 0.102 0.592
Sc 4a 0.870 0.083 0.856
P 4a 0.571 0.148 0.194
O 4a 0.703 0.072 0.423
O 4a 0.517 0.265 0.309
O 4a 0.679 0.188 0.002
O 4a 0.397 0.926 0.546
O 4a 0.029 0.029 0.212
Ca has 6 O at 2.25–2.70 Å; Sc has 6 O at 1.97–2.24 Å; P has 4 O at 1.52–1.55 Å.

The lowest states of the two searches for Ca3Sc3P5O20, in the potential:
group  atoms  Å³/atom  meV/atom
P1        62    13.07       0.0
P1        62    12.61      17.1
P1        62    13.11      17.3
P1        62    12.21      19.2
P1        62    12.62      20.1
P1        62    12.98      24.3
P1        62    12.93      72.6
P1        62    12.98      73.2
P1        31    12.80      79.6
P1        62    12.80      79.7
P1        62    12.62      81.0
P1        62    12.76      86.4

The lowest of them:
P1; a 8.434, b 10.143, c 10.235, α 98.7, β 110.0, γ 91.6
Ca 0.939 0.622 0.727
Ca 0.378 0.605 0.413
Ca 0.953 0.319 0.417
Ca 0.496 0.163 0.344
Ca 0.404 0.388 0.738
Ca 0.064 0.213 0.867
Sc 0.442 0.971 0.786
Sc 0.521 0.436 0.106
Sc 0.470 0.804 0.085
Sc 0.850 0.488 0.970
Sc 0.065 0.045 0.206
Sc 0.789 0.929 0.617
P 0.233 0.524 0.916
P 0.178 0.361 0.209
P 0.726 0.259 0.645
P 0.883 0.736 0.207
P 0.650 0.123 0.106
P 0.586 0.721 0.776
P 0.408 0.883 0.374
P 0.129 0.101 0.567
P 0.123 0.928 0.907
P 0.808 0.627 0.422
O 0.304 0.982 0.288
O 0.306 0.053 0.627
O 0.598 0.102 0.946
O 0.483 0.786 0.868
O 0.749 0.662 0.857
O 0.447 0.771 0.273
O 0.842 0.143 0.179
O 0.131 0.242 0.651
O 0.990 0.005 0.575
O 0.623 0.851 0.721
O 0.580 0.251 0.166
O 0.327 0.817 0.461
O 0.537 0.270 0.606
O 0.697 0.736 0.129
O 0.391 0.602 0.028
O 0.339 0.440 0.215
O 0.142 0.426 0.340
O 0.834 0.376 0.760
O 0.072 0.558 0.942
O 0.951 0.610 0.160
O 0.904 0.733 0.369
O 0.224 0.217 0.223
O 0.212 0.544 0.768
O 0.759 0.255 0.506
O 0.570 0.007 0.151
O 0.981 0.853 0.775
O 0.043 0.027 0.990
O 0.243 0.014 0.862
O 0.479 0.610 0.658
O 0.671 0.542 0.300
O 0.577 0.969 0.463
O 0.091 0.122 0.415
O 0.219 0.829 0.993
O 0.028 0.352 0.070
O 0.786 0.131 0.710
O 0.979 0.862 0.210
O 0.935 0.541 0.504
O 0.281 0.378 0.930
O 0.741 0.714 0.525
O 0.626 0.423 0.960
Ca has 5 to 7 O at 2.22–2.74 Å; Sc has 5 or 6 O at 1.95–2.28 Å; P has 4 O at 1.49–1.61 Å.

The lowest states of the two searches for Ca4Sc2P4O17, in the potential:
group  atoms  Å³/atom  meV/atom
P1        27    12.94       0.0
P1        54    13.29       1.5
P1        54    13.33       5.6
P1        54    12.87       5.9
P1        54    13.04       6.7
P1        54    13.19       7.5
P1        54    13.69       9.1
P1        54    12.92      16.7
P1        54    13.24      17.2
P1        54    13.54      18.3
P1        54    13.08      22.0
P1        54    13.06      22.1

The lowest of them:
P1; a 5.470, b 7.835, c 8.429, α 77.7, β 88.0, γ 81.8
Ca 0.533 0.157 0.269
Ca 0.646 0.819 0.662
Ca 0.208 0.195 0.715
Ca 0.302 0.799 0.075
Sc 0.953 0.406 0.095
Sc 0.097 0.582 0.423
P 0.740 0.066 0.961
P 0.665 0.454 0.447
P 0.135 0.603 0.820
P 0.091 0.007 0.391
O 0.587 0.055 0.813
O 0.901 0.358 0.537
O 0.709 0.251 0.004
O 0.292 0.020 0.511
O 0.906 0.656 0.920
O 0.165 0.835 0.330
O 0.421 0.405 0.524
O 0.109 0.157 0.241
O 0.159 0.529 0.209
O 0.832 0.016 0.460
O 0.677 0.415 0.274
O 0.015 0.015 0.925
O 0.360 0.688 0.844
O 0.638 0.946 0.110
O 0.182 0.400 0.879
O 0.686 0.650 0.434
O 0.057 0.662 0.643
Ca has 5 to 7 O at 2.29–2.63 Å; Sc has 6 O at 1.94–2.24 Å; P has 4 O at 1.51–1.56 Å.

The lowest states of the two searches for Ca2Sc2P4O15, in the potential:
group  atoms  Å³/atom  meV/atom
P1        46    12.09       0.0
P1        46    11.99       1.2
P1        23    11.92       5.9
P1        46    12.92       7.2
P1        23    12.90       7.2
P1        23    12.56      15.3
P1        23    13.03      26.6
P1        23    13.84      32.7
P1        23    12.24      34.1
P1        46    12.54      34.3
P1        46    12.23      34.6
P1        23    12.84      36.7

The lowest of them:
P1; a 6.518, b 8.721, c 9.939, α 90.9, β 98.3, γ 95.8
Ca 0.843 0.163 0.725
Ca 0.349 0.050 0.494
Ca 0.711 0.073 0.238
Ca 0.751 0.564 0.755
Sc 0.258 0.016 0.940
Sc 0.832 0.670 0.245
Sc 0.237 0.504 0.445
Sc 0.378 0.598 0.965
P 0.847 0.899 0.536
P 0.723 0.404 0.464
P 0.338 0.770 0.207
P 0.164 0.748 0.697
P 0.935 0.402 0.028
P 0.743 0.895 0.973
P 0.344 0.300 0.734
P 0.161 0.213 0.213
O 0.498 0.194 0.697
O 0.167 0.681 0.278
O 0.828 0.389 0.608
O 0.430 0.912 0.290
O 0.650 0.942 0.581
O 0.920 0.966 0.899
O 0.585 0.013 0.985
O 0.019 0.028 0.564
O 0.922 0.763 0.638
O 0.229 0.353 0.600
O 0.823 0.832 0.393
O 0.271 0.897 0.760
O 0.639 0.247 0.398
O 0.081 0.092 0.303
O 0.260 0.697 0.577
O 0.502 0.658 0.183
O 0.198 0.208 0.820
O 0.833 0.860 0.119
O 0.449 0.445 0.821
O 0.799 0.509 0.087
O 0.891 0.488 0.384
O 0.556 0.517 0.470
O 0.159 0.468 0.039
O 0.943 0.253 0.122
O 0.255 0.804 0.056
O 0.840 0.351 0.887
O 0.256 0.357 0.291
O 0.631 0.745 0.900
O 0.133 0.630 0.805
O 0.296 0.156 0.114
Ca has 6 or 7 O at 2.24–2.72 Å; Sc has 6 O at 1.97–2.32 Å; P has 4 O at 1.49–1.64 Å.

The lowest states of the two searches for Ca3ScP3O12, in the potential:
group  atoms  Å³/atom  meV/atom
P1        38    12.74       0.0
P1        38    12.87       5.4
P1        38    12.87       5.4
P1        38    12.86       5.6
P1        38    12.93       6.8
P1        38    12.77       6.9
P1        38    12.88       8.6
P1        38    12.88       8.6
P1        38    12.95      10.0
P1        38    12.80      10.2
P1        38    12.79      10.9
P1        38    12.73      12.0

The lowest of them:
P1; a 6.325, b 6.625, c 11.571, α 90.4, β 92.7, γ 90.8
Ca 0.787 0.042 0.413
Ca 0.492 0.557 0.410
Ca 0.341 0.878 0.132
Ca 0.807 0.622 0.917
Ca 0.967 0.382 0.672
Ca 0.212 0.875 0.645
Sc 0.097 0.363 0.169
Sc 0.533 0.119 0.893
P 0.310 0.051 0.368
P 0.988 0.545 0.432
P 0.642 0.327 0.152
P 0.312 0.610 0.915
P 0.007 0.127 0.907
P 0.688 0.867 0.658
O 0.797 0.471 0.092
O 0.835 0.706 0.392
O 0.462 0.214 0.415
O 0.128 0.499 0.329
O 0.791 0.238 0.244
O 0.442 0.872 0.326
O 0.452 0.444 0.192
O 0.191 0.107 0.252
O 0.854 0.371 0.477
O 0.561 0.150 0.072
O 0.113 0.163 0.027
O 0.151 0.001 0.457
O 0.870 0.010 0.628
O 0.856 0.295 0.861
O 0.453 0.802 0.943
O 0.185 0.107 0.822
O 0.769 0.675 0.716
O 0.464 0.434 0.904
O 0.541 0.991 0.736
O 0.175 0.629 0.805
O 0.850 0.953 0.915
O 0.545 0.812 0.554
O 0.145 0.592 0.536
O 0.169 0.596 0.021
Ca has 6 to 8 O at 2.20–2.71 Å; Sc has 7 O at 2.01–2.38 Å; P has 4 O at 1.51–1.56 Å.
